# A pull to the peak of the stress for S1: Zr2Si3Se9O

Its self-consistent runs, the preliminary ones and those for corrections included. Energies and band edges depend on the cutoff and k-points, and different programs and functionals share no zero. A gap that is reported also takes in k-points off these meshes
| Program | Functional | Cutoff (eV) | Cell | Å³/atom | k-points | Energy (eV) | Band edges on its mesh (eV) | Pressure (GPa) | Largest force (eV/Å) |
| --- | --- | --- | --- | --- | --- | --- | --- | --- | --- |
| Our DFT code | r2scan+rvv10 | 500 | Zr6Si9O3Se27 | 25.937 | 9 | −180530.76153 | 6.3997 6.9446 | −0.000 | 0.0020 |
| Our DFT code | r2scan+rvv10 | 500 | Zr6Si9O3Se27 | 25.937 | 34 | −180530.76474 | 6.3991 6.9448 | −0.003 | 0.0041 |
| Our DFT code | r2scan+rvv10 | 500 | Zr6Si9O3Se27 | 25.937 | 16 | −180530.76612 | 6.3980 6.9647 | −0.004 | 0.0055 |
| Our DFT code | r2scan+rvv10 | 500 | Zr6Si9O3Se27 | 26.051 | 14 | −180530.75259 | 6.3681 6.8887 | 0.051 | 0.0013 |
| Our DFT code | r2scan+rvv10 | 500 | Zr6Si9O3Se27 | 26.339 | 14 | −180530.72620 | 6.1554 6.7795 | −0.459 | 0.0020 |
| Our DFT code | r2scan+rvv10 | 500 | Zr6Si9O3Se27 | 26.281 | 14 | −180530.74074 | 6.2710 6.7803 | −0.008 | 0.0005 |
| Our DFT code | r2scan+rvv10 | 500 | Zr6Si9O3Se27 | 26.049 | 14 | −180530.74574 | 6.3680 6.8933 | 0.039 | 0.0012 |
| Our DFT code | r2scan+rvv10 | 500 | Zr6Si9O3Se27 | 26.055 | 14 | −180530.75595 | 6.3450 6.8927 | −0.050 | 0.0019 |
| Our DFT code | r2scan+rvv10 | 500 | Zr6Si9O3Se27 | 26.059 | 14 | −180530.75596 | 6.3435 6.8908 | −0.048 | 0.0014 |
| Our DFT code | r2scan+rvv10 | 500 | Zr6Si9O3Se27 | 26.407 | 14 | −180530.69020 | 6.1887 6.7420 | −0.120 | 0.0014 |
| Our DFT code | r2scan+rvv10 | 500 | Zr6Si9O3Se27 | 26.430 | 14 | −180530.69069 | 6.1757 6.7334 | −0.147 | 0.0025 |
| Our DFT code | r2scan+rvv10 | 500 | Zr6Si9O3Se27 | 26.413 | 14 | −180530.69072 | 6.1830 6.7413 | −0.141 | 0.0017 |
| Our DFT code | r2scan+rvv10 | 500 | Zr6Si9O3Se27 | 26.848 | 14 | −180530.54782 | 5.9997 6.5651 | −0.114 | 0.0009 |
| Our DFT code | r2scan+rvv10 | 500 | Zr6Si9O3Se27 | 26.940 | 14 | −180530.54977 | 5.9554 6.5272 | −0.183 | 0.0003 |
| Our DFT code | r2scan+rvv10 | 500 | Zr6Si9O3Se27 | 26.932 | 14 | −180530.54980 | 5.9586 6.5307 | −0.181 | 0.0012 |
| Our DFT code | r2scan+rvv10 | 500 | Zr6Si9O3Se27 | 27.414 | 14 | −180530.40304 | 5.7620 6.3421 | −0.098 | 0.0003 |
| Our DFT code | r2scan+rvv10 | 500 | Zr6Si9O3Se27 | 27.545 | 14 | −180530.40506 | 5.7057 6.2882 | −0.159 | 0.0015 |
| Our DFT code | r2scan+rvv10 | 500 | Zr6Si9O3Se27 | 26.677 | 14 | −180530.62402 | 6.0668 6.6335 | −0.180 | 0.0011 |
| Our DFT code | r2scan+rvv10 | 500 | Zr6Si9O3Se27 | 26.660 | 14 | −180530.62405 | 6.0750 6.6408 | −0.169 | 0.0011 |
| Our DFT code | r2scan+rvv10 | 500 | Zr6Si9O3Se27 | 27.242 | 14 | −180530.47441 | 5.8284 6.4063 | −0.182 | 0.0002 |
| Our DFT code | r2scan+rvv10 | 500 | Zr6Si9O3Se27 | 27.230 | 14 | −180530.47443 | 5.8338 6.4112 | −0.176 | 0.0011 |
| Our DFT code | r2scan+rvv10 | 500 | Zr6Si9O3Se27 | 26.797 | 14 | −180530.58745 | 6.0160 6.5854 | −0.179 | 0.0010 |
